# Inelastic neutron scattering: TbPrHf2F14, polymorph S71

The nominal charges in TbPrHf2F14 are Tb +3, Pr +3, Hf +4 and F -1.

Inelastic neutron scattering of polymorph S71: peaks of a powder's coherent one-phonon spectrum at 20 K, from the learned potential's phonons, averaged over Q from 2 to 10 1/Å
A peak is a bin, 1.03 meV wide, that stands over three combined standard errors above the dip between it and any higher one. The search starts after the first bin that lies wholly above 0.1 THz, and at most the ten highest are listed.
| Energy (meV) | THz | S (fm² per meV and atom) | Standard error of S over ten batches of directions |
| --- | --- | --- | --- |
| 9.8 | 2.36 | 0.1746 | ±0.0026 |
| 19.0 | 4.60 | 0.1081 | ±0.0020 |
| 27.2 | 6.58 | 0.0778 | ±0.0014 |
| 32.4 | 7.83 | 0.0590 | ±0.0007 |
| 35.5 | 8.57 | 0.0526 | ±0.0010 |
| 41.6 | 10.06 | 0.0592 | ±0.0013 |
| 47.8 | 11.55 | 0.0195 | ±0.0004 |
| 51.9 | 12.55 | 0.0503 | ±0.0011 |
| 72.5 | 17.52 | 0.0109 | ±0.0002 |
| 76.6 | 18.51 | 0.0222 | ±0.0006 |

Limits and warnings
The bars cover the sampling alone. Incoherent scattering, absorption, scattering by several phonons and the modes' widths are left out, as is which Q and E an instrument can reach.
No separate long-range electric term is added to the phonons, so the splitting of longitudinal from transverse optical modes is missing at Γ and rough near it.

Wall time and hardware
The phonons, the pair distributions and the neutron spectra together, in the learned potential, for S71 (36 atoms in the cell): 62 s on one H100 and 20 CPU cores, both shared with up to five other calculations.
